# A pull to the peak of the stress for F1-1: Mg5Zn4O2F14

Its self-consistent runs. A gap that is reported also takes in k-points off these meshes
| Program | Functional | Cutoff (eV) | Cell | Å³/atom | k-points | Energy (eV) | Band edges on its mesh (eV) | Pressure (GPa) | Largest force (eV/Å) |
| --- | --- | --- | --- | --- | --- | --- | --- | --- | --- |
| Our DFT code | r2scan+rvv10 | 500 | Mg5Zn4O2F14 | 11.192 | 25 | −35429.71768 | 4.7174 7.3127 | −0.193 | 0.0015 |
| Our DFT code | r2scan+rvv10 | 500 | Mg5Zn4O2F14 | 11.304 | 25 | −35429.70879 | 4.5899 7.1472 | −1.220 | 0.0014 |
| Our DFT code | r2scan+rvv10 | 500 | Mg5Zn4O2F14 | 11.304 | 25 | −35429.70995 | 4.6077 7.1789 | −1.121 | 0.0007 |
| Our DFT code | r2scan+rvv10 | 500 | Mg5Zn4O2F14 | 11.191 | 25 | −35429.71006 | 4.7083 7.3052 | −0.204 | 0.0006 |
| Our DFT code | r2scan+rvv10 | 500 | Mg5Zn4O2F14 | 11.214 | 25 | −35429.71808 | 4.6929 7.2812 | −0.397 | 0.0008 |
| Our DFT code | r2scan+rvv10 | 500 | Mg5Zn4O2F14 | 11.422 | 25 | −35429.54454 | 4.3801 7.0324 | −2.520 | 0.0010 |
| Our DFT code | r2scan+rvv10 | 500 | Mg5Zn4O2F14 | 11.332 | 25 | −35429.55127 | 4.4711 7.1483 | −1.779 | 0.0010 |
| Our DFT code | r2scan+rvv10 | 500 | Mg5Zn4O2F14 | 11.472 | 25 | −35429.03496 | 4.1694 6.9707 | −3.316 | 0.0043 |
| Our DFT code | r2scan+rvv10 | 500 | Mg5Zn4O2F14 | 11.595 | 25 | −35428.24032 | 3.8766 6.7942 | −4.464 | 0.0048 |
| Our DFT code | r2scan+rvv10 | 500 | Mg5Zn4O2F14 | 11.625 | 25 | −35428.24119 | 3.8386 6.7511 | −4.695 | 0.0050 |
| Our DFT code | r2scan+rvv10 | 500 | Mg5Zn4O2F14 | 11.761 | 25 | −35427.23037 | 3.6813 6.5463 | −5.655 | 0.0094 |
| Our DFT code | r2scan+rvv10 | 500 | Mg5Zn4O2F14 | 11.779 | 25 | −35427.23091 | 3.6631 6.5232 | −5.796 | 0.0096 |
| Our DFT code | r2scan+rvv10 | 500 | Mg5Zn4O2F14 | 11.917 | 25 | −35426.06462 | 3.4747 6.3087 | −6.464 | 0.0066 |
| Our DFT code | r2scan+rvv10 | 500 | Mg5Zn4O2F14 | 11.931 | 25 | −35426.06659 | 3.4534 6.2838 | −6.606 | 0.0085 |
| Our DFT code | r2scan+rvv10 | 500 | Mg5Zn4O2F14 | 11.925 | 25 | −35426.06752 | 3.4594 6.2899 | −6.615 | 0.0065 |
| Our DFT code | r2scan+rvv10 | 500 | Mg5Zn4O2F14 | 11.915 | 25 | −35426.06782 | 3.4681 6.3003 | −6.577 | 0.0067 |
| Our DFT code | r2scan+rvv10 | 500 | Mg5Zn4O2F14 | 12.030 | 25 | −35424.83199 | 3.2885 6.0994 | −7.148 | 0.0031 |
| Our DFT code | r2scan+rvv10 | 500 | Mg5Zn4O2F14 | 11.885 | 25 | −35424.88528 | 3.4035 6.2315 | −7.318 | 0.0049 |
| Our DFT code | r2scan+rvv10 | 500 | Mg5Zn4O2F14 | 11.713 | 25 | −35425.01093 | 3.5303 6.3373 | −8.045 | 0.0058 |
| Our DFT code | r2scan+rvv10 | 500 | Mg5Zn4O2F14 | 11.522 | 25 | −35425.36294 | 4.1956 6.6955 | −6.050 | 0.0079 |
| Our DFT code | r2scan+rvv10 | 500 | Mg5Zn4O2F14 | 11.314 | 25 | −35425.60214 | 4.5708 7.0543 | −4.764 | 0.0097 |
| Our DFT code | r2scan+rvv10 | 500 | Mg5Zn4O2F14 | 10.941 | 25 | −35426.17300 | 4.9776 7.8140 | −5.153 | 0.0040 |
| Our DFT code | r2scan+rvv10 | 500 | Mg5Zn4O2F14 | 10.399 | 25 | −35426.41199 | 5.8586 8.7044 | −0.169 | 0.0028 |
| Our DFT code | r2scan+rvv10 | 500 | Mg5Zn4O2F14 | 10.301 | 25 | −35426.50822 | 5.9423 8.8089 | 1.062 | 0.0068 |
| Our DFT code | r2scan+rvv10 | 500 | Mg5Zn4O2F14 | 10.466 | 25 | −35426.60093 | 5.6208 8.4635 | 0.083 | 0.0023 |
| Our DFT code | r2scan+rvv10 | 500 | Mg5Zn4O2F14 | 10.851 | 25 | −35426.71488 | 4.9478 7.7315 | −2.000 | 0.0051 |
| Our DFT code | r2scan+rvv10 | 500 | Mg5Zn4O2F14 | 10.857 | 25 | −35426.73167 | 4.9150 7.6917 | −2.030 | 0.0039 |
| Our DFT code | r2scan+rvv10 | 500 | Mg5Zn4O2F14 | 10.765 | 25 | −35426.78041 | 5.0383 7.7886 | −1.816 | 0.0077 |
| Our DFT code | r2scan+rvv10 | 500 | Mg5Zn4O2F14 | 10.486 | 25 | −35426.78880 | 5.5734 8.2401 | 0.284 | 0.0077 |
| Our DFT code | r2scan+rvv10 | 500 | Mg5Zn4O2F14 | 12.125 | 25 | −35423.62986 | 2.9721 5.7536 | −8.081 | 0.0044 |
| Our DFT code | r2scan+rvv10 | 500 | Mg5Zn4O2F14 | 11.949 | 25 | −35424.41955 | 3.7865 6.1039 | −6.832 | 0.0060 |
| Our DFT code | r2scan+rvv10 | 500 | Mg5Zn4O2F14 | 11.756 | 25 | −35424.94781 | 3.8559 6.2381 | −5.021 | 0.0032 |
| Our DFT code | r2scan+rvv10 | 500 | Mg5Zn4O2F14 | 11.523 | 25 | −35425.30878 | 4.1305 6.5938 | −3.795 | 0.0037 |
| Our DFT code | r2scan+rvv10 | 500 | Mg5Zn4O2F14 | 11.163 | 25 | −35425.49422 | 4.6803 7.1817 | −2.396 | 0.0056 |
| Our DFT code | r2scan+rvv10 | 500 | Mg5Zn4O2F14 | 11.017 | 25 | −35425.50911 | 4.8464 7.3963 | −1.285 | 0.0042 |
| Our DFT code | r2scan+rvv10 | 500 | Mg5Zn4O2F14 | 11.057 | 25 | −35425.51071 | 4.7864 7.3229 | −1.550 | 0.0074 |
| Our DFT code | r2scan+rvv10 | 500 | Mg5Zn4O2F14 | 11.055 | 25 | −35425.51096 | 4.7968 7.3299 | −1.522 | 0.0039 |
| Our DFT code | r2scan+rvv10 | 500 | Mg5Zn4O2F14 | 11.975 | 25 | −35425.45317 | 3.3712 6.1963 | −6.877 | 0.0057 |
| Our DFT code | r2scan+rvv10 | 500 | Mg5Zn4O2F14 | 11.906 | 25 | −35425.46032 | 3.4143 6.2486 | −6.820 | 0.0036 |
| Our DFT code | r2scan+rvv10 | 500 | Mg5Zn4O2F14 | 11.732 | 25 | −35425.47383 | 3.5563 6.4029 | −6.807 | 0.0055 |
| Our DFT code | r2scan+rvv10 | 500 | Mg5Zn4O2F14 | 11.529 | 25 | −35425.54491 | 3.7881 6.5956 | −7.310 | 0.0089 |
| Our DFT code | r2scan+rvv10 | 500 | Mg5Zn4O2F14 | 11.312 | 25 | −35425.79372 | 4.3052 7.1151 | −8.277 | 0.0083 |
| Our DFT code | r2scan+rvv10 | 500 | Mg5Zn4O2F14 | 11.080 | 25 | −35426.21734 | 4.6267 7.5369 | −6.562 | 0.0065 |
| Our DFT code | r2scan+rvv10 | 500 | Mg5Zn4O2F14 | 10.833 | 25 | −35426.63412 | 4.9737 7.9110 | −3.047 | 0.0073 |
| Our DFT code | r2scan+rvv10 | 500 | Mg5Zn4O2F14 | 10.630 | 25 | −35426.82828 | 5.1679 8.0795 | −0.824 | 0.0077 |
| Our DFT code | r2scan+rvv10 | 500 | Mg5Zn4O2F14 | 10.661 | 25 | −35426.87589 | 5.0207 7.8696 | −0.917 | 0.0071 |
| Our DFT code | r2scan+rvv10 | 500 | Mg5Zn4O2F14 | 10.725 | 25 | −35426.88231 | 4.9495 7.8123 | −1.634 | 0.0041 |
| Our DFT code | r2scan+rvv10 | 500 | Mg5Zn4O2F14 | 10.704 | 25 | −35426.88331 | 4.9814 7.8463 | −1.478 | 0.0063 |
| Our DFT code | r2scan+rvv10 | 500 | Mg5Zn4O2F14 | 10.681 | 25 | −35426.88423 | 5.0115 7.8806 | −1.261 | 0.0100 |
| Our DFT code | r2scan+rvv10 | 500 | Mg5Zn4O2F14 | 10.671 | 25 | −35426.88550 | 5.0382 7.9006 | −1.316 | 0.0086 |
| Our DFT code | r2scan+rvv10 | 500 | Mg5Zn4O2F14 | 12.080 | 25 | −35424.21666 | 3.2131 6.0148 | −7.412 | 0.0057 |
| Our DFT code | r2scan+rvv10 | 500 | Mg5Zn4O2F14 | 11.929 | 25 | −35424.45040 | 3.4872 5.9649 | −7.680 | 0.0077 |
| Our DFT code | r2scan+rvv10 | 500 | Mg5Zn4O2F14 | 11.752 | 25 | −35424.95458 | 3.8378 6.2376 | −6.512 | 0.0073 |
| Our DFT code | r2scan+rvv10 | 500 | Mg5Zn4O2F14 | 11.530 | 25 | −35425.36571 | 4.1965 6.6167 | −4.931 | 0.0074 |
| Our DFT code | r2scan+rvv10 | 500 | Mg5Zn4O2F14 | 11.166 | 25 | −35425.60992 | 4.7184 7.2261 | −2.875 | 0.0065 |
| Our DFT code | r2scan+rvv10 | 500 | Mg5Zn4O2F14 | 10.949 | 25 | −35425.64253 | 5.0442 7.6072 | −1.608 | 0.0080 |
| Our DFT code | r2scan+rvv10 | 500 | Mg5Zn4O2F14 | 10.923 | 25 | −35425.64478 | 5.1122 7.6789 | −1.704 | 0.0064 |
| Our DFT code | r2scan+rvv10 | 500 | Mg5Zn4O2F14 | 10.894 | 25 | −35426.05283 | 5.2050 7.9363 | −4.633 | 0.0070 |
| Our DFT code | r2scan+rvv10 | 500 | Mg5Zn4O2F14 | 10.665 | 25 | −35426.48977 | 5.5418 8.2390 | −3.063 | 0.0042 |
| Our DFT code | r2scan+rvv10 | 500 | Mg5Zn4O2F14 | 10.430 | 25 | −35426.74932 | 5.8357 8.5094 | −0.282 | 0.0042 |
| Our DFT code | r2scan+rvv10 | 500 | Mg5Zn4O2F14 | 10.505 | 25 | −35426.76910 | 5.6808 8.3318 | −0.565 | 0.0050 |
| Our DFT code | r2scan+rvv10 | 500 | Mg5Zn4O2F14 | 10.548 | 25 | −35426.77040 | 5.6141 8.2595 | −0.878 | 0.0016 |
| Our DFT code | r2scan+rvv10 | 500 | Mg5Zn4O2F14 | 12.056 | 25 | −35424.52281 | 3.2507 6.0565 | −7.281 | 0.0034 |
| Our DFT code | r2scan+rvv10 | 500 | Mg5Zn4O2F14 | 11.908 | 25 | −35424.60340 | 3.3707 6.1924 | −7.575 | 0.0061 |
| Our DFT code | r2scan+rvv10 | 500 | Mg5Zn4O2F14 | 11.734 | 25 | −35424.94635 | 3.7903 6.2572 | −6.869 | 0.0052 |
| Our DFT code | r2scan+rvv10 | 500 | Mg5Zn4O2F14 | 11.543 | 25 | −35425.34303 | 4.2029 6.6410 | −5.526 | 0.0090 |
| Our DFT code | r2scan+rvv10 | 500 | Mg5Zn4O2F14 | 11.225 | 25 | −35425.62576 | 4.6742 7.1632 | −3.685 | 0.0039 |
| Our DFT code | r2scan+rvv10 | 500 | Mg5Zn4O2F14 | 10.901 | 25 | −35425.70923 | 5.1677 7.7338 | −1.975 | 0.0065 |
| Our DFT code | r2scan+rvv10 | 500 | Mg5Zn4O2F14 | 10.795 | 25 | −35426.25272 | 5.2195 8.0011 | −3.062 | 0.0072 |
| Our DFT code | r2scan+rvv10 | 500 | Mg5Zn4O2F14 | 10.529 | 25 | −35426.61598 | 5.6800 8.4290 | −1.741 | 0.0043 |
| Our DFT code | r2scan+rvv10 | 500 | Mg5Zn4O2F14 | 10.237 | 25 | −35426.73441 | 6.0950 8.8337 | 1.469 | 0.0078 |
| Our DFT code | r2scan+rvv10 | 500 | Mg5Zn4O2F14 | 10.452 | 25 | −35426.79633 | 5.7425 8.4184 | −0.224 | 0.0027 |
| Our DFT code | r2scan+rvv10 | 500 | Mg5Zn4O2F14 | 10.524 | 25 | −35426.80155 | 5.6158 8.2855 | −0.741 | 0.0074 |
| Our DFT code | r2scan+rvv10 | 500 | Mg5Zn4O2F14 | 10.532 | 25 | −35426.80178 | 5.5958 8.2656 | −0.794 | 0.0093 |
| Our DFT code | r2scan+rvv10 | 500 | Mg5Zn4O2F14 | 10.526 | 25 | −35426.80180 | 5.6062 8.2768 | −0.715 | 0.0082 |
